# Phonons of S28 in DFT: Li5H2NO2

Calculated with VASP (r²SCAN+rVV10) and phonopy.

## The displacements

| Run | Atom | Displacement (Å) | Energy above the undisplaced cell (meV) | Restoring force over displacement (eV/Å²) | Electronic steps |
| --- | --- | --- | --- | --- | --- |
| 1 | H 1 | −0.0179 −0.0089 0.0000 | 0.77 | 3.475 | 12 |
| 2 | H 1 | −0.0089 0.0179 0.0000 | 4.98 | 25.206 | 12 |
| 3 | H 1 | 0.0000 0.0000 −0.0200 | 3.89 | 18.268 | 12 |
| 4 | Li 21 | −0.0083 −0.0041 −0.0177 | 1.16 | 6.860 | 12 |
| 5 | Li 21 | −0.0089 0.0179 0.0000 | 1.23 | 6.639 | 12 |
| 6 | Li 26 | −0.0083 −0.0041 −0.0177 | 1.44 | 5.173 | 12 |
| 7 | Li 26 | −0.0089 0.0179 0.0000 | 1.00 | 5.669 | 12 |
| 8 | Li 31 | −0.0083 −0.0041 −0.0177 | 1.42 | 5.833 | 12 |
| 9 | Li 31 | −0.0089 0.0179 0.0000 | 1.00 | 5.607 | 12 |
| 10 | Li 36 | −0.0083 −0.0041 −0.0177 | 1.33 | 6.506 | 12 |
| 11 | Li 36 | −0.0089 0.0179 0.0000 | 1.21 | 6.048 | 12 |
| 12 | Li 61 | −0.0083 −0.0041 −0.0177 | 1.25 | 5.894 | 12 |
| 13 | Li 66 | −0.0083 −0.0041 −0.0177 | 1.48 | 6.796 | 12 |
| 14 | N 71 | −0.0083 −0.0041 −0.0177 | 8.70 | 42.047 | 12 |
| 15 | N 71 | −0.0089 0.0179 0.0000 | 2.25 | 10.810 | 12 |
| 16 | O 81 | −0.0083 −0.0041 −0.0177 | 1.91 | 9.117 | 12 |
| 17 | O 81 | −0.0089 0.0179 0.0000 | 1.86 | 8.923 | 12 |
| 18 | O 91 | −0.0083 −0.0041 −0.0177 | 1.96 | 9.182 | 12 |
| 19 | O 91 | −0.0089 0.0179 0.0000 | 1.87 | 8.996 | 12 |
| 20 | H 1 | 0.0179 0.0089 0.0000 | 0.90 | 3.923 | 12 |
| 21 | H 1 | 0.0089 −0.0179 0.0000 | 5.01 | 23.782 | 12 |
| 22 | H 1 | 0.0000 0.0000 0.0200 | 3.75 | 18.925 | 12 |
| 23 | Li 21 | 0.0083 0.0041 0.0177 | 1.61 | 5.315 | 12 |
| 24 | Li 26 | 0.0083 0.0041 0.0177 | 0.95 | 6.207 | 12 |
| 25 | Li 31 | 0.0083 0.0041 0.0177 | 1.07 | 6.098 | 12 |
| 26 | Li 36 | 0.0083 0.0041 0.0177 | 1.72 | 6.292 | 12 |
| 27 | Li 61 | 0.0083 0.0041 0.0177 | 1.22 | 5.989 | 12 |
| 28 | Li 66 | 0.0083 0.0041 0.0177 | 1.55 | 6.139 | 12 |
| 29 | N 71 | 0.0083 0.0041 0.0177 | 8.90 | 45.184 | 12 |
| 30 | O 81 | 0.0083 0.0041 0.0177 | 1.90 | 9.131 | 12 |
| 31 | O 91 | 0.0083 0.0041 0.0177 | 1.87 | 9.166 | 12 |
| 32 | Li 21 | 0.0089 −0.0179 0.0000 | 1.20 | 5.164 | 12 |
| 33 | Li 26 | 0.0089 −0.0179 0.0000 | 1.00 | 5.671 | 12 |
| 34 | Li 31 | 0.0089 −0.0179 0.0000 | 1.00 | 5.605 | 12 |
| 35 | Li 36 | 0.0089 −0.0179 0.0000 | 1.19 | 5.289 | 12 |
| 36 | N 71 | 0.0089 −0.0179 0.0000 | 2.24 | 10.805 | 12 |
| 37 | O 81 | 0.0089 −0.0179 0.0000 | 1.89 | 9.008 | 12 |
| 38 | O 91 | 0.0089 −0.0179 0.0000 | 1.90 | 9.078 | 12 |

## The run that the report quotes

```
DAV:   6    -0.618089512550E+03    0.83276E-03   -0.53754E-04  8400   0.180E-01    0.703E-02
DAV:   7    -0.618089115781E+03    0.39677E-03   -0.66919E-04  8808   0.247E-01    0.457E-02
DAV:   8    -0.618089211809E+03   -0.96029E-04   -0.82931E-04  7392   0.114E-01    0.188E-02
DAV:   9    -0.618089238901E+03   -0.27092E-04   -0.63276E-05  7552   0.309E-02    0.150E-02
DAV:  10    -0.618089253317E+03   -0.14416E-04   -0.57530E-06  5192   0.180E-02    0.916E-03
DAV:  11    -0.618089268539E+03   -0.15222E-04   -0.51289E-06  4808   0.106E-02    0.655E-03
DAV:  12    -0.618089267645E+03    0.89357E-06   -0.86958E-07  3896   0.790E-03
   1 F= -.61808927E+03 E0= -.61808927E+03  d E =-.128927E-14
```

```
  FREE ENERGIE OF THE ION-ELECTRON SYSTEM (eV)
  ---------------------------------------------------
  free  energy   TOTEN  =      -618.08926765 eV

  energy  without entropy=     -618.08926765  energy(sigma->0) =     -618.08926765
 POSITION                                       TOTAL-FORCE (eV/Angst)
 -----------------------------------------------------------------------------------
     -4.38451     -0.55632    -13.42962        -0.006445      0.002334      0.006416
     -4.38451      6.03145    -13.42962        -0.002796      0.005594      0.006739
     -7.67839      2.73757    -13.42962        -0.004319      0.004366      0.006028
     -4.38451      2.73757    -13.42962        -0.003989      0.003673      0.006569
     -7.67839     -0.55632    -13.42962        -0.001998      0.002975      0.003636
     -7.14409      4.38451     -0.72105         0.001377      0.005905     -0.006483
     -3.85020      4.38451     -0.72105         0.003282      0.004343     -0.005450
     -7.14409      1.09062     -0.72105         0.005318      0.002722     -0.005009
     -3.85020      1.09062     -0.72105         0.004654      0.003315     -0.004880
     -0.55632      1.09062     -0.72105        -0.038086     -0.040148      0.148929
     -5.49714     -2.73757    -13.42962         0.003466     -0.002475      0.002051
     -5.49714      3.85020    -13.42962         0.003403     -0.003794      0.005991
     -2.20326      3.85020    -13.42962         0.004456     -0.003642      0.006580
     -5.49714      0.55632    -13.42962         0.002500     -0.006380      0.006413
     -2.20326      0.55632    -13.42962         0.004949     -0.003382      0.007046
     -6.03145     -1.09062     -0.72105         0.361956      0.362428      0.516787
     -2.73757     -1.09062     -0.72105        -0.003449     -0.004399     -0.004970
     -9.32533      2.20326     -0.72105        -0.002982     -0.002998     -0.004348
     -6.03145      2.20326     -0.72105        -0.004793     -0.003410     -0.005360
     -2.73757      2.20326     -0.72105        -0.003909     -0.002550     -0.002951
     -4.94083     -1.64694     -2.51173        -0.013828      0.009076     -0.011648
     -4.94083      4.94083     -2.51173         0.009194     -0.010944     -0.019970
     -8.23471      1.64694     -2.51173         0.006018      0.010979     -0.011037
     -4.94083      1.64694     -2.51173        -0.001317      0.000220     -0.006516
     -1.64694      1.64694     -2.51173         0.023304     -0.007034      0.010609
      0.00000      0.00000    -11.63894         0.000771      0.000489      0.015477
     -6.58777      3.29388    -11.63894        -0.005109     -0.007149      0.009253
     -3.29388      3.29388    -11.63894        -0.009123      0.007289      0.020715
     -6.58777     -0.00000    -11.63894         0.010296     -0.007585      0.019403
     -3.29388      0.00000    -11.63894         0.002917      0.006890      0.008670
      0.00000      0.00000     -9.35714         0.000056      0.000064      0.009755
     -6.58777      3.29388     -9.35714        -0.007930     -0.010200      0.016388
     -3.29388      3.29388     -9.35714        -0.011374      0.007635      0.005783
     -6.58777     -0.00000     -9.35714         0.011381     -0.007626      0.005729
     -3.29388      0.00000     -9.35714         0.007879      0.010175      0.016354
     -4.94083     -1.64694     -4.79352        -0.010567      0.008090     -0.008846
     -4.94083      4.94083     -4.79352         0.011327     -0.009292     -0.008672
     -8.23471      1.64694     -4.79352         0.008150      0.010698     -0.019651
     -4.94083      1.64694     -4.79352        -0.000198      0.000231     -0.012108
     -1.64694      1.64694     -4.79352        -0.008672     -0.009808     -0.021858
     -4.94083     -1.64694    -11.63894        -0.010485      0.004484      0.011701
     -4.94083      4.94083    -11.63894         0.009835     -0.003862      0.013333
     -8.23471      1.64694    -11.63894         0.008281      0.011463      0.020953
     -4.94083      1.64694    -11.63894         0.000237     -0.001283      0.006696
     -1.64694      1.64694    -11.63894        -0.007812     -0.010802      0.020959
     -4.94083     -1.64694     -9.35714        -0.010194      0.007871      0.016282
     -4.94083      4.94083     -9.35714         0.010168     -0.007860      0.016427
     -8.23471      1.64694     -9.35714         0.007638      0.011351      0.005654
     -4.94083      1.64694     -9.35714        -0.000065     -0.000058      0.009891
     -1.64694      1.64694     -9.35714        -0.007656     -0.011345      0.005753
      0.00000      0.00000     -4.79352         0.001019     -0.000708     -0.014769
     -6.58777      3.29388     -4.79352        -0.006865     -0.011309     -0.008136
     -3.29388      3.29388     -4.79352        -0.011555      0.007650     -0.019279
     -6.58777     -0.00000     -4.79352         0.011411     -0.007129     -0.019991
     -3.29388      0.00000     -4.79352         0.006236      0.011380     -0.008968
      0.00000      0.00000     -2.51173         0.006366      0.025002      0.006848
     -6.58777      3.29388     -2.51173        -0.007023     -0.009532     -0.018179
     -3.29388      3.29388     -2.51173        -0.009188      0.004481     -0.009069
     -6.58777     -0.00000     -2.51173         0.011653     -0.011260      0.002121
     -3.29388      0.00000     -2.51173         0.004606      0.007702     -0.019061
      0.00000      0.00000     -7.07533         0.000051     -0.000061     -0.001795
     -6.58777      3.29388     -7.07533        -0.008002     -0.011473     -0.006491
     -3.29388      3.29388     -7.07533        -0.011465      0.007942      0.003280
     -6.58777     -0.00000     -7.07533         0.011517     -0.007845      0.003308
     -3.29388      0.00000     -7.07533         0.007882      0.011350     -0.006629
     -4.94083     -1.64694     -7.07533        -0.011267      0.008060     -0.006616
     -4.94083      4.94083     -7.07533         0.011294     -0.008139     -0.006622
     -8.23471      1.64694     -7.07533         0.008193      0.011475      0.003256
     -4.94083      1.64694     -7.07533        -0.000024     -0.000011     -0.001493
     -1.64694      1.64694     -7.07533        -0.008072     -0.011383      0.003143
     -6.57951     -1.64281     -1.35397        -0.372791     -0.352607     -0.753064
     -3.29388     -1.64694     -1.37171         0.005177      0.001567      0.005877
     -3.29388      4.94083     -1.37171        -0.000923      0.004494      0.005758
     -6.58777      1.64694     -1.37171         0.001216      0.000691      0.005788
     -3.29388      1.64694     -1.37171         0.007506     -0.000919      0.005767
     -8.23471      3.29388    -12.77896         0.000992     -0.001561     -0.005652
     -4.94083      3.29388    -12.77896         0.000821     -0.000099     -0.011736
     -1.64694      3.29388    -12.77896        -0.002266      0.000365     -0.008117
     -4.94083     -0.00000    -12.77896         0.005214      0.006565     -0.006385
     -1.64694      0.00000    -12.77896        -0.003333     -0.004727     -0.008067
     -8.23471      3.29388     -8.21648        -0.000441      0.000591      0.003713
     -4.94083      3.29388     -8.21648        -0.000502     -0.000302      0.003583
     -1.64694      3.29388     -8.21648        -0.000024     -0.000025      0.003834
     -4.94083     -0.00000     -8.21648         0.000592      0.000281      0.003678
     -1.64694      0.00000     -8.21648         0.000421     -0.000584      0.003750
     -6.58777     -1.64694     -5.93418        -0.001272     -0.000691      0.003549
     -3.29388     -1.64694     -5.93418         0.000352      0.000503      0.002685
     -3.29388      4.94083     -5.93418         0.000783      0.000640      0.003273
     -6.58777      1.64694     -5.93418        -0.000391     -0.000871      0.002596
     -3.29388      1.64694     -5.93418         0.000698      0.000434      0.002915
     -8.23471      3.29388     -3.65428        -0.007941      0.003670      0.003862
     -4.94083      3.29388     -3.65428         0.000819      0.000025     -0.000111
     -1.64694      3.29388     -3.65428         0.005131     -0.008043      0.007950
     -4.94083     -0.00000     -3.65428        -0.000873     -0.000799      0.000254
     -1.64694      0.00000     -3.65428         0.008431      0.008615      0.009775
     -6.58777     -1.64694    -10.49638        -0.000761     -0.000526      0.002118
     -3.29388     -1.64694    -10.49638         0.000568     -0.000179      0.002428
     -3.29388      4.94083    -10.49638        -0.000191      0.000193      0.001686
     -6.58777      1.64694    -10.49638         0.001003     -0.000319      0.002121
     -3.29388      1.64694    -10.49638        -0.000493      0.000794      0.002102
 -----------------------------------------------------------------------------------
    total drift:                               -0.001025      0.000833     -0.001305
```

## Frequencies at the wave vectors that the supercell holds, in THz

(−0.200, 0.400, 0.000): 4.96 5.72 6.07 6.32 7.50 7.78 8.00 8.30 8.43 8.58 8.75 8.92 9.14 9.94 10.23 10.55 10.68 10.80 10.92 11.01 11.36 11.51 11.64 11.71 11.88 12.10 12.11 12.33 12.56 12.69 13.32 13.48 13.94 14.03 14.09 14.33 14.87 14.99 15.38 15.87 16.49 16.58 17.29 17.46 17.69 18.52 18.88 18.95 19.56 19.73 20.01 20.68 21.73 21.87 47.60 47.84 101.89 101.98 103.60 103.64

Further known sources of error: the form of the fit or interpolation; the PAW files or their frozen cores; the phonons' missing dipole–dipole term.
